# Inelastic neutron scattering: VXe2Se3N, polymorph S223

The nominal charges in VXe2Se3N are V +5, Xe +2, Se -2 and N -3.

Inelastic neutron scattering of polymorph S223: peaks of a powder's coherent one-phonon spectrum at 20 K, from the learned potential's phonons, averaged over Q from 2 to 10 1/Å
A peak is a bin, 1.30 meV wide, that stands over three combined standard errors above the dip between it and any higher one. The search starts after the first bin that lies wholly above 0.1 THz, and at most the ten highest are listed. The spectrum is highest at 1.9 meV, with S = 0.6504 ±0.0073, but that bin doesn't pass this test, so the table omits it.
| Energy (meV) | THz | S (fm² per meV and atom) | Standard error of S over ten batches of directions |
| --- | --- | --- | --- |
| 12.3 | 2.98 | 0.0920 | ±0.0012 |
| 17.5 | 4.24 | 0.0843 | ±0.0010 |
| 27.9 | 6.75 | 0.0088 | ±0.0002 |
| 30.5 | 7.38 | 0.0104 | ±0.0002 |
| 37.0 | 8.95 | 0.0143 | ±0.0003 |
| 40.9 | 9.89 | 0.0144 | ±0.0005 |
| 291.6 | 70.51 | 0.0064 | ±0.0001 |

Limits and warnings
The bars cover the sampling alone. Incoherent scattering, absorption, scattering by several phonons and the modes' widths are left out, as is which Q and E an instrument can reach.
For these phonons DFT's structure of S223 was relaxed afresh in the learned potential, which changed it by 4.8% in volume and up to 0.86 Å in an atom's place. The phonons are those of the result, which can differ from the search's structure too.
With the force constants interpolated between the supercell's own wave vectors, S223 has imaginary modes down to 0.10i THz, which are left out of any sum that meets them. At q = (1/2, 0, 0) in the conventional cell's reciprocal axes, interpolation gives 0.10i THz, and a supercell that holds that wave vector gives 0.10i THz. So the potential has a weak instability there, and values that hang on the lowest modes are unsure.
In S223 101% of the rms force at 100 K isn't harmonic, so its values at that temperature and above are rough.
No separate long-range electric term is added to the phonons, so the splitting of longitudinal from transverse optical modes is missing at Γ and rough near it.
The potential has no spins, and magnetic scattering is left out.

Wall time and hardware
The phonons, the pair distributions and the neutron spectra together, in the learned potential, for S223 (56 atoms in the cell): 58 s on one H100 and 20 CPU cores, both shared with up to five other calculations.
